# Phonons of HgBr2 in DFT: Na9CaCu9Hg6Pd2Br36

Calculated with VASP (r²SCAN+rVV10) and phonopy.

## The displacements

| Run | Atom | Displacement (Å) | Energy above the undisplaced cell (meV) | Restoring force over displacement (eV/Å²) | Electronic steps |
| --- | --- | --- | --- | --- | --- |
| 1 | Br 1 | −0.0158 0.0122 0.0000 | 0.78 | 3.021 | 10 |
| 2 | Br 1 | 0.0000 0.0000 −0.0200 | 1.30 | 5.486 | 10 |
| 3 | Br 17 | −0.0158 0.0122 0.0000 | 0.51 | 2.918 | 10 |
| 4 | Br 17 | 0.0000 0.0000 −0.0200 | 0.86 | 5.594 | 10 |
| 5 | Hg 33 | −0.0158 0.0122 0.0000 | 0.96 | 4.865 | 10 |
| 6 | Hg 33 | 0.0000 0.0000 −0.0200 | 1.64 | 7.994 | 10 |
| 7 | Br 1 | 0.0158 −0.0122 0.0000 | 0.43 | 3.014 | 10 |
| 8 | Br 1 | 0.0000 0.0000 0.0200 | 0.92 | 5.644 | 10 |
| 9 | Br 17 | 0.0158 −0.0122 0.0000 | 0.66 | 2.931 | 10 |
| 10 | Br 17 | 0.0000 0.0000 0.0200 | 1.34 | 5.434 | 10 |
| 11 | Hg 33 | 0.0158 −0.0122 0.0000 | 0.97 | 4.858 | 10 |
| 12 | Hg 33 | 0.0000 0.0000 0.0200 | 1.54 | 7.999 | 10 |

## The run that the report quotes

```
DAV:   4    -0.122293876501E+04   -0.15105E-02   -0.49805E-03   952   0.342E-01    0.522E-01
DAV:   5    -0.122293912252E+04   -0.35751E-03   -0.19532E-03   808   0.118E-01    0.114E-01
DAV:   6    -0.122293910785E+04    0.14678E-04   -0.23758E-04   920   0.924E-02    0.556E-02
DAV:   7    -0.122293910736E+04    0.48654E-06   -0.75352E-05   896   0.235E-02    0.389E-02
DAV:   8    -0.122293910323E+04    0.41255E-05   -0.55448E-06   528   0.107E-02    0.218E-02
DAV:   9    -0.122293911059E+04   -0.73520E-05   -0.42909E-06   512   0.519E-03    0.380E-03
DAV:  10    -0.122293911131E+04   -0.72234E-06   -0.98524E-07   400   0.490E-03
   1 F= -.12229391E+04 E0= -.12229391E+04  d E =-.266975E-18
```

```
  FREE ENERGIE OF THE ION-ELECTRON SYSTEM (eV)
  ---------------------------------------------------
  free  energy   TOTEN  =     -1222.93911131 eV

  energy  without entropy=    -1222.93911131  energy(sigma->0) =    -1222.93911131
 POSITION                                       TOTAL-FORCE (eV/Angst)
 -----------------------------------------------------------------------------------
     -6.65685      7.60478     -1.65183         0.000000     -0.012556      0.008295
     -4.43790      4.17559     -1.65183        -0.000122     -0.013032      0.009077
      6.65685      7.60478     -1.65183        -0.000140     -0.013230      0.008861
      0.00000     11.03397     -1.65183         0.000122     -0.013032      0.009077
      4.43790      4.17559     -1.65183        -0.000027     -0.013279      0.008701
     -2.21895      7.60478     -1.65183         0.000140     -0.013230      0.008861
     -0.00000      4.17559     -1.65183         0.000027     -0.013279      0.008701
      2.21895      7.60478     -1.65183         0.000000     -0.013243      0.009285
     -6.65685      6.11198     -7.90955         0.000000      0.090622      0.091541
      4.43790      9.54117     -7.90955         0.000883      0.011899      0.009972
      6.65685      6.11198     -7.90955         0.000290      0.013236      0.010854
     -0.00000      9.54117     -7.90955        -0.000883      0.011899      0.009972
     -4.43790      9.54117     -7.90955        -0.001545      0.013795      0.016103
     -2.21895      6.11198     -7.90955        -0.000290      0.013236      0.010854
     -0.00000      2.68279     -7.90955         0.001545      0.013795      0.016103
      2.21895      6.11198     -7.90955         0.000000      0.013751      0.009988
      2.21895     10.73305    -10.86323        -0.000000      0.005665     -0.012974
      4.43790      7.30386    -10.86323         0.000067      0.005634     -0.012174
     -2.21895     10.73305    -10.86323        -0.000090      0.005803     -0.012506
      0.00000      7.30386    -10.86323        -0.000067      0.005634     -0.012174
     -4.43790      7.30386    -10.86323        -0.000324      0.005912     -0.012959
     -2.21895      3.87467    -10.86323         0.000090      0.005803     -0.012506
      0.00000      0.44548    -10.86323         0.000324      0.005912     -0.012959
      2.21895      3.87467    -10.86323        -0.000000      0.005885     -0.012541
      2.21895      2.98371     -4.60550        -0.000000      0.076820      0.072385
     -4.43790      6.41290     -4.60550         0.001575     -0.004750     -0.005174
     -2.21895      2.98371     -4.60550        -0.000223     -0.005585     -0.010463
      0.00000     13.27128     -4.60550        -0.001575     -0.004750     -0.005174
      4.43790      6.41290     -4.60550        -0.000871     -0.006905     -0.011285
     -2.21895      9.84209     -4.60550         0.000223     -0.005585     -0.010463
     -0.00000      6.41290     -4.60550         0.000871     -0.006905     -0.011285
      2.21895      9.84209     -4.60550         0.000000     -0.005027     -0.011341
     -6.65685      7.97684     -6.23814         0.000000     -0.158624     -0.157411
     -4.43790      4.54765     -6.25814        -0.004569     -0.000337     -0.005921
      6.65685      7.97684     -6.25814         0.000016      0.002734     -0.002071
     -0.00000     11.40603     -6.25814         0.004569     -0.000337     -0.005921
      4.43790      4.54765     -6.25814         0.004426     -0.000442     -0.005811
     -2.21895      7.97684     -6.25814        -0.000016      0.002734     -0.002071
      0.00000      4.54765     -6.25814        -0.004426     -0.000442     -0.005811
      2.21895      7.97684     -6.25814         0.000000      0.001215      0.000819
     -6.65685      5.73992     -0.00041        -0.000000     -0.001930      0.004719
      4.43790      9.16911     -0.00041        -0.000170     -0.000512      0.003482
      6.65685      5.73992     -0.00041         0.000501     -0.000764      0.003683
      0.00000      9.16911     -0.00041         0.000170     -0.000512      0.003482
     -4.43790      9.16911     -0.00041         0.000391     -0.000979      0.004430
     -2.21895      5.73992     -0.00041        -0.000501     -0.000764      0.003683
      0.00000      2.31073     -0.00041        -0.000391     -0.000979      0.004430
      2.21895      5.73992     -0.00041         0.000000     -0.000970      0.003640
 -----------------------------------------------------------------------------------
    total drift:                                0.000004     -0.000135     -0.000512
```

## Frequencies at the wave vectors that the supercell holds, in THz

(0.375, −0.125, 0.000): 0.64 0.70 0.85 0.97 1.37 1.41 1.65 1.75 2.06 2.07 2.24 2.39 2.79 2.90 5.29 5.31 7.02 7.11

(0.250, 0.250, 0.000): 0.69 0.75 0.98 1.16 1.22 1.29 1.72 1.87 2.25 2.33 2.60 2.62 2.67 2.73 5.25 5.26 7.01 7.04

(0.500, 0.500, 0.000): 0.97 1.03 1.05 1.06 1.64 1.83 1.95 1.98 2.27 2.40 2.51 2.59 2.75 2.87 5.39 5.49 7.13 7.17

Further known sources of error: the form of the fit or interpolation.
